# A comparison of methods: TiXeO3 (part 1 of 2)

The nominal charges in TiXeO3 are Ti +4, Xe +2 and O -2.

VASP's OUTCAR for polymorph S326, relaxed in r2SCAN+D3(BJ)
  FREE ENERGIE OF THE ION-ELECTRON SYSTEM (eV)
  ---------------------------------------------------
  free  energy   TOTEN  =      -403.42839493 eV
  energy  without entropy=     -403.42839493  energy(sigma->0) =     -403.42839493
 Edisp (eV)   -2.13798
  in kB      -3.43453    -3.38065    -2.71404     0.01185    -0.08193    -0.04362
  external pressure =       -3.18 kB  Pullay stress =        0.00 kB
 VOLUME and BASIS-vectors are now :
 -----------------------------------------------------------------------------
  energy-cutoff  :      600.00
  volume of cell :      779.62
      direct lattice vectors                 reciprocal lattice vectors
     4.763208947  0.000515244 -0.005306346     0.209945856  0.025137290  0.005452504
    -0.839554721  7.012412571 -0.002203032    -0.000008680  0.142605137  0.006055404
    -0.487527756 -0.991175797 23.341550776     0.000047727  0.000019174  0.042843866
  length of vectors
     4.763211931  7.062491561 23.367672229     0.211515663  0.142733644  0.042843897

VASP's OUTCAR for polymorph S326, relaxed in r2SCAN+D4
  FREE ENERGIE OF THE ION-ELECTRON SYSTEM (eV)
  ---------------------------------------------------
  free  energy   TOTEN  =      -402.96837352 eV
  energy  without entropy=     -402.96837352  energy(sigma->0) =     -402.96837352
  Edisp (eV):   -1.65330
  in kB      -2.93815    -2.87341    -3.08585    -0.06023     0.01551     0.02044
  external pressure =       -2.97 kB  Pullay stress =        0.00 kB
 VOLUME and BASIS-vectors are now :
 -----------------------------------------------------------------------------
  energy-cutoff  :      600.00
  volume of cell :      787.14
      direct lattice vectors                 reciprocal lattice vectors
     4.761705762 -0.001620376 -0.020799688     0.210044195  0.025259078  0.006140769
    -0.842433263  7.011124809 -0.023829916     0.000076819  0.142661695  0.006472287
    -0.560893489 -1.069723603 23.585427808     0.000185313  0.000166416  0.042411016
  length of vectors
     4.761751465  7.061595624 23.616335765     0.211646625  0.142808458  0.042411748

VASP's OUTCAR for polymorph S326, relaxed in r2SCAN+rVV10
  FREE ENERGIE OF THE ION-ELECTRON SYSTEM (eV)
  ---------------------------------------------------
  free  energy   TOTEN  =      -393.02303314 eV
  energy  without entropy=     -393.02303314  energy(sigma->0) =     -393.02303314
  in kB      -3.34014    -3.28283    -3.15940     0.00024    -0.05380    -0.06305
  external pressure =       -3.26 kB  Pullay stress =        0.00 kB
 VOLUME and BASIS-vectors are now :
 -----------------------------------------------------------------------------
  energy-cutoff  :      600.00
  volume of cell :      757.83
      direct lattice vectors                 reciprocal lattice vectors
     4.759599048  0.019531164 -0.066688832     0.210233681 -0.024340493  0.002288701
     0.811405430  7.010396170  0.022611653    -0.000662182  0.142739532 -0.005455964
    -0.146933665  0.868103571 22.729256155     0.000617495 -0.000213417  0.044008303
  length of vectors
     4.760106298  7.057233489 22.746302527     0.211650416  0.142845301  0.044013153

VASP's OUTCAR for polymorph S36, relaxed in r2SCAN+D3(BJ)
  FREE ENERGIE OF THE ION-ELECTRON SYSTEM (eV)
  ---------------------------------------------------
  free  energy   TOTEN  =      -807.17716921 eV
  energy  without entropy=     -807.17716921  energy(sigma->0) =     -807.17716921
 Edisp (eV)   -4.39946
  in kB      -3.58066    -3.12232    -3.62099     0.01865    -0.00227    -0.05072
  external pressure =       -3.44 kB  Pullay stress =        0.00 kB
 VOLUME and BASIS-vectors are now :
 -----------------------------------------------------------------------------
  energy-cutoff  :      600.00
  volume of cell :     1460.15
      direct lattice vectors                 reciprocal lattice vectors
     7.428649002 -0.002304525  0.001824324     0.134616559 -0.000093417 -0.010625358
     0.006625488  8.968803969  0.005087825     0.000035457  0.111499565 -0.003533773
     1.730352611  0.694048724 21.916370456    -0.000011214 -0.000025877  0.045629698
  length of vectors
     7.428649583  8.968807859 21.995524949     0.135035273  0.111555555  0.045629707

VASP's OUTCAR for polymorph S36, relaxed in r2SCAN+D4
  FREE ENERGIE OF THE ION-ELECTRON SYSTEM (eV)
  ---------------------------------------------------
  free  energy   TOTEN  =      -806.21775877 eV
  energy  without entropy=     -806.21775877  energy(sigma->0) =     -806.21775877
  Edisp (eV):   -3.40920
  in kB      -3.61589    -3.31747    -3.60564    -0.02532    -0.00292    -0.06321
  external pressure =       -3.51 kB  Pullay stress =        0.00 kB
 VOLUME and BASIS-vectors are now :
 -----------------------------------------------------------------------------
  energy-cutoff  :      600.00
  volume of cell :     1478.82
      direct lattice vectors                 reciprocal lattice vectors
     7.428872785 -0.001943710  0.003327305     0.134614614 -0.000097421 -0.010529517
     0.007061655  8.978849715  0.007205389     0.000030716  0.111375640 -0.003518416
     1.734761430  0.699933680 22.171582237    -0.000020212 -0.000036181  0.045105504
  length of vectors
     7.428873785  8.978855383 22.250356475     0.135025830  0.111431205  0.045105523

VASP's OUTCAR for polymorph S36, relaxed in r2SCAN+rVV10
  FREE ENERGIE OF THE ION-ELECTRON SYSTEM (eV)
  ---------------------------------------------------
  free  energy   TOTEN  =      -786.42147494 eV
  energy  without entropy=     -786.42147494  energy(sigma->0) =     -786.42147494
  in kB      -3.66695    -3.37325    -3.25963    -0.07415     0.04152    -0.03103
  external pressure =       -3.43 kB  Pullay stress =        0.00 kB
 VOLUME and BASIS-vectors are now :
 -----------------------------------------------------------------------------
  energy-cutoff  :      600.00
  volume of cell :     1421.26
      direct lattice vectors                 reciprocal lattice vectors
     7.422411951  0.001909663  0.000294817     0.134727552 -0.000100433 -0.010867671
     0.007093949  8.968032146  0.005067134    -0.000028550  0.111509183 -0.003500867
     1.722847432  0.670797377 21.352104593    -0.000001853 -0.000026461  0.046834772
  length of vectors
     7.422412203  8.968036383 21.431998109     0.135165194  0.111564129  0.046834779

VASP's OUTCAR for polymorph S15, relaxed in r2SCAN+D3(BJ)
  FREE ENERGIE OF THE ION-ELECTRON SYSTEM (eV)
  ---------------------------------------------------
  free  energy   TOTEN  =      -807.24568215 eV
  energy  without entropy=     -807.24568215  energy(sigma->0) =     -807.24568215
 Edisp (eV)   -4.41720
  in kB      -3.54975    -3.01293    -3.29096    -0.07493     0.02962    -0.06475
  external pressure =       -3.28 kB  Pullay stress =        0.00 kB
 VOLUME and BASIS-vectors are now :
 -----------------------------------------------------------------------------
  energy-cutoff  :      600.00
  volume of cell :     1449.61
      direct lattice vectors                 reciprocal lattice vectors
     7.426391092  0.000487174  0.006890449     0.134649958  0.000045542  0.005330491
    -0.002656252  8.972431595 -0.009560459    -0.000022140  0.111469529  0.015980917
    -0.860283927 -3.119481907 21.757708492    -0.000042652  0.000048966  0.045966056
  length of vectors
     7.426394304  8.972437082 21.997025586     0.134755435  0.112609263  0.045966102

VASP's OUTCAR for polymorph S15, relaxed in r2SCAN+D4
  FREE ENERGIE OF THE ION-ELECTRON SYSTEM (eV)
  ---------------------------------------------------
  free  energy   TOTEN  =      -806.28470816 eV
  energy  without entropy=     -806.28470816  energy(sigma->0) =     -806.28470816
  Edisp (eV):   -3.43255
  in kB      -3.26580    -2.96920    -3.26899     0.00231     0.04077    -0.01943
  external pressure =       -3.17 kB  Pullay stress =        0.00 kB
 VOLUME and BASIS-vectors are now :
 -----------------------------------------------------------------------------
  energy-cutoff  :      600.00
  volume of cell :     1461.89
      direct lattice vectors                 reciprocal lattice vectors
     7.424103951 -0.000094190  0.004251518     0.134693336  0.000057686  0.005334460
    -0.003357813  8.979534911 -0.012319995    -0.000007685  0.111386137  0.015887319
    -0.867291482 -3.128375406 21.932649128    -0.000026114  0.000062557  0.045602018
  length of vectors
     7.424105169  8.979543990 22.171604024     0.134798941  0.112513459  0.045602068

VASP's OUTCAR for polymorph S15, relaxed in r2SCAN+rVV10
  FREE ENERGIE OF THE ION-ELECTRON SYSTEM (eV)
  ---------------------------------------------------
  free  energy   TOTEN  =      -786.51068174 eV
  energy  without entropy=     -786.51068174  energy(sigma->0) =     -786.51068174
  in kB      -3.18170    -2.93630    -3.01725     0.00955    -0.03635    -0.02225
  external pressure =       -3.05 kB  Pullay stress =        0.00 kB
 VOLUME and BASIS-vectors are now :
 -----------------------------------------------------------------------------
  energy-cutoff  :      600.00
  volume of cell :     1406.07
      direct lattice vectors                 reciprocal lattice vectors
     7.418359308  0.000396163  0.000460317     0.134800345  0.000056243  0.005618375
    -0.003719876  8.964860626 -0.000492967    -0.000006970  0.111547525  0.016319147
    -0.879913071 -3.093155793 21.142510700    -0.000002935  0.000002600  0.047298330
  length of vectors
     7.418359333  8.964861412 21.385687235     0.134917390  0.112734933  0.047298331

VASP's OUTCAR for polymorph S27, relaxed in r2SCAN+D3(BJ)
  FREE ENERGIE OF THE ION-ELECTRON SYSTEM (eV)
  ---------------------------------------------------
  free  energy   TOTEN  =      -807.20284834 eV
  energy  without entropy=     -807.20284834  energy(sigma->0) =     -807.20284834
 Edisp (eV)   -4.40899
  in kB      -4.16751    -3.67120    -3.37215    -0.04089     0.04318     0.01599
  external pressure =       -3.74 kB  Pullay stress =        0.00 kB
 VOLUME and BASIS-vectors are now :
 -----------------------------------------------------------------------------
  energy-cutoff  :      600.00
  volume of cell :     1450.19
      direct lattice vectors                 reciprocal lattice vectors
     7.435056704 -0.000082657 -0.009823679     0.134473804 -0.000079133 -0.018285876
     0.006110792  8.975439517  0.006096935    -0.000019118  0.111425635 -0.015406855
     2.956557623  3.005042661 21.729435194     0.000060800 -0.000031300  0.046016580
  length of vectors
     7.435063194  8.975443668 22.134585341     0.135711398  0.112485749  0.046016631

VASP's OUTCAR for polymorph S27, relaxed in r2SCAN+D4
  FREE ENERGIE OF THE ION-ELECTRON SYSTEM (eV)
  ---------------------------------------------------
  free  energy   TOTEN  =      -806.24240720 eV
  energy  without entropy=     -806.24240720  energy(sigma->0) =     -806.24240720
  Edisp (eV):   -3.42719
  in kB      -3.65984    -3.34176    -3.23416     0.02852     0.02610    -0.00017
  external pressure =       -3.41 kB  Pullay stress =        0.00 kB
 VOLUME and BASIS-vectors are now :
 -----------------------------------------------------------------------------
  energy-cutoff  :      600.00
  volume of cell :     1460.68
      direct lattice vectors                 reciprocal lattice vectors
     7.431428303 -0.001120276 -0.007757870     0.134544633 -0.000052492 -0.018193866
     0.004854175  8.981388764  0.009984456     0.000000768  0.111358414 -0.015345493
     2.960572350  3.015777519 21.884893826     0.000047694 -0.000050823  0.045694171
  length of vectors
     7.431432436  8.981395626 22.289200983     0.135769208  0.112410767  0.045694224

VASP's OUTCAR for polymorph S27, relaxed in r2SCAN+rVV10
  FREE ENERGIE OF THE ION-ELECTRON SYSTEM (eV)
  ---------------------------------------------------
  free  energy   TOTEN  =      -786.46959022 eV
  energy  without entropy=     -786.46959022  energy(sigma->0) =     -786.46959022
  in kB      -3.24415    -3.24527    -3.24881     0.01951     0.01183     0.00063
  external pressure =       -3.25 kB  Pullay stress =        0.00 kB
 VOLUME and BASIS-vectors are now :
 -----------------------------------------------------------------------------
  energy-cutoff  :      600.00
  volume of cell :     1408.51
      direct lattice vectors                 reciprocal lattice vectors
     7.422761913 -0.001048552  0.000649490     0.134722384 -0.000118942 -0.018945932
     0.007468276  8.967723441 -0.003193227     0.000017133  0.111505386 -0.015786775
     2.978233046  2.995214424 21.159075451    -0.000004133  0.000016832  0.047259243
  length of vectors
     7.422762016  8.967727119 21.576553373     0.136048092  0.112617377  0.047259246

VASP's OUTCAR for polymorph S18, relaxed in r2SCAN+D3(BJ)
  FREE ENERGIE OF THE ION-ELECTRON SYSTEM (eV)
  ---------------------------------------------------
  free  energy   TOTEN  =      -807.25243794 eV
  energy  without entropy=     -807.25243794  energy(sigma->0) =     -807.25243794
 Edisp (eV)   -4.42479
  in kB      -3.32438    -3.18733    -3.59897    -0.02522     0.06064     0.01585
  external pressure =       -3.37 kB  Pullay stress =        0.00 kB
 VOLUME and BASIS-vectors are now :
 -----------------------------------------------------------------------------
  energy-cutoff  :      600.00
  volume of cell :     1444.51
      direct lattice vectors                 reciprocal lattice vectors
     7.423602444  0.000958455 -0.010379184     0.134713285  0.000060522  0.005581078
    -0.001450497  8.970303153 -0.062264127     0.000008120  0.111590795  0.016112721
    -0.898228019 -3.135385376 21.714981557     0.000064413  0.000319997  0.046100024
  length of vectors
     7.423609762  8.970519360 21.958549110     0.134828859  0.112748061  0.046101180

VASP's OUTCAR for polymorph S18, relaxed in r2SCAN+D4
  FREE ENERGIE OF THE ION-ELECTRON SYSTEM (eV)
  ---------------------------------------------------
  free  energy   TOTEN  =      -806.28929274 eV
  energy  without entropy=     -806.28929274  energy(sigma->0) =     -806.28929274
  Edisp (eV):   -3.44139
  in kB      -3.38426    -3.32278    -3.34200    -0.10582     0.02259    -0.02104
  external pressure =       -3.35 kB  Pullay stress =        0.00 kB
 VOLUME and BASIS-vectors are now :
 -----------------------------------------------------------------------------
  energy-cutoff  :      600.00
  volume of cell :     1454.53
      direct lattice vectors                 reciprocal lattice vectors
     7.425224411  0.001116295  0.002589663     0.134674026 -0.000010716  0.005847916
     0.000672036  8.979112676  0.000977556    -0.000022746  0.111367707  0.017211490
    -0.947561348 -3.371717803 21.815597125    -0.000015986 -0.000004989  0.045837298
  length of vectors
     7.425224946  8.979112754 22.094945833     0.134800933  0.112689849  0.045837301

VASP's OUTCAR for polymorph S18, relaxed in r2SCAN+rVV10
  FREE ENERGIE OF THE ION-ELECTRON SYSTEM (eV)
  ---------------------------------------------------
  free  energy   TOTEN  =      -786.51219236 eV
  energy  without entropy=     -786.51219236  energy(sigma->0) =     -786.51219236
  in kB      -3.11415    -3.03943    -2.93270     0.02732    -0.04068     0.02214
  external pressure =       -3.03 kB  Pullay stress =        0.00 kB
 VOLUME and BASIS-vectors are now :
 -----------------------------------------------------------------------------
  energy-cutoff  :      600.00
  volume of cell :     1400.70
      direct lattice vectors                 reciprocal lattice vectors
     7.418104938  0.000107688  0.000808244     0.134804711  0.000044404  0.005574749
    -0.002736961  8.966127790 -0.005234186    -0.000003336  0.111540064  0.015757422
    -0.869983701 -2.975348822 21.061039591    -0.000005174  0.000027719  0.047484739
  length of vectors
     7.418104982  8.966129735 21.287953422     0.134919939  0.112647602  0.047484748

VASP's OUTCAR for polymorph S7, relaxed in r2SCAN+D3(BJ)
  FREE ENERGIE OF THE ION-ELECTRON SYSTEM (eV)
  ---------------------------------------------------
  free  energy   TOTEN  =      -807.31129949 eV
  energy  without entropy=     -807.31129949  energy(sigma->0) =     -807.31129949
 Edisp (eV)   -4.49392
  in kB      -3.32703    -3.42963    -3.11292    -0.07494     0.01404    -0.01115
  external pressure =       -3.29 kB  Pullay stress =        0.00 kB
 VOLUME and BASIS-vectors are now :
 -----------------------------------------------------------------------------
  energy-cutoff  :      600.00
  volume of cell :     1400.19
      direct lattice vectors                 reciprocal lattice vectors
     7.424231864  0.000381039  0.004732935     0.134700804 -0.000092114 -0.010557702
     0.005614983  8.974726167 -0.006664086    -0.000002875  0.111420702 -0.004460759
     1.647683133  0.841371229 21.014681549    -0.000030338  0.000035354  0.047586743
  length of vectors
     7.424233383  8.974730397 21.095961837     0.135113953  0.111509960  0.047586765

VASP's OUTCAR for polymorph S7, relaxed in r2SCAN+D4
  FREE ENERGIE OF THE ION-ELECTRON SYSTEM (eV)
  ---------------------------------------------------
  free  energy   TOTEN  =      -806.34070629 eV
  energy  without entropy=     -806.34070629  energy(sigma->0) =     -806.34070629
  Edisp (eV):   -3.47764
  in kB      -3.37859    -2.91362    -2.93500    -0.06453    -0.02388    -0.04872
  external pressure =       -3.08 kB  Pullay stress =        0.00 kB
 VOLUME and BASIS-vectors are now :
 -----------------------------------------------------------------------------
  energy-cutoff  :      600.00
  volume of cell :     1424.58
      direct lattice vectors                 reciprocal lattice vectors
     7.427037023  0.000763056  0.006905241     0.134652901 -0.000102767 -0.010427563
     0.006078862  8.982193194 -0.010025123    -0.000007394  0.111326535 -0.004349506
     1.654376598  0.834446554 21.355023185    -0.000043544  0.000052296  0.046828720
  length of vectors
     7.427040272  8.982200846 21.435257829     0.135056094  0.111411470  0.046828769

VASP's OUTCAR for polymorph S7, relaxed in r2SCAN+rVV10
  FREE ENERGIE OF THE ION-ELECTRON SYSTEM (eV)
  ---------------------------------------------------
  free  energy   TOTEN  =      -786.60949291 eV
  energy  without entropy=     -786.60949291  energy(sigma->0) =     -786.60949291
  in kB      -3.41970    -3.25343    -3.25757     0.00228    -0.02163    -0.03244
  external pressure =       -3.31 kB  Pullay stress =        0.00 kB
 VOLUME and BASIS-vectors are now :
 -----------------------------------------------------------------------------
  energy-cutoff  :      600.00
  volume of cell :     1371.43
      direct lattice vectors                 reciprocal lattice vectors
     7.419658333  0.001070268  0.002795886     0.134781109 -0.000050910 -0.010632232
     0.003854518  8.971787994  0.005903258    -0.000014360  0.111463509 -0.004559515
     1.625604665  0.843001445 20.603188651    -0.000018286 -0.000031930  0.048538926
  length of vectors
     7.419658937  8.971790764 20.684405346     0.135199831  0.111556726  0.048538940

VASP's OUTCAR for polymorph S1, relaxed in r2SCAN+D3(BJ)
  FREE ENERGIE OF THE ION-ELECTRON SYSTEM (eV)
  ---------------------------------------------------
  free  energy   TOTEN  =      -807.32242294 eV
  energy  without entropy=     -807.32242294  energy(sigma->0) =     -807.32242294
 Edisp (eV)   -4.49269
  in kB      -3.80570    -3.51923    -3.02202     0.08476    -0.00285     0.02031
  external pressure =       -3.45 kB  Pullay stress =        0.00 kB
 VOLUME and BASIS-vectors are now :
 -----------------------------------------------------------------------------
  energy-cutoff  :      600.00
  volume of cell :     1395.70
      direct lattice vectors                 reciprocal lattice vectors
     7.433262301 -0.001396648 -0.000430593     0.134529524 -0.000005399 -0.015688411
     0.001196855  8.975008100  0.007174436     0.000020559  0.111425713 -0.006509470
     2.439864217  1.221787735 20.921632707     0.000002762 -0.000038210  0.047799326
  length of vectors
     7.433262445  8.975011048 21.098825034     0.135441201  0.111615694  0.047799342

VASP's OUTCAR for polymorph S1, relaxed in r2SCAN+D4
  FREE ENERGIE OF THE ION-ELECTRON SYSTEM (eV)
  ---------------------------------------------------
  free  energy   TOTEN  =      -806.34952853 eV
  energy  without entropy=     -806.34952853  energy(sigma->0) =     -806.34952853
  Edisp (eV):   -3.48844
  in kB      -3.64037    -3.35778    -2.65236    -0.17878     0.00819    -0.04325
  external pressure =       -3.22 kB  Pullay stress =        0.00 kB
 VOLUME and BASIS-vectors are now :
 -----------------------------------------------------------------------------
  energy-cutoff  :      600.00
  volume of cell :     1409.10
      direct lattice vectors                 reciprocal lattice vectors
     7.432840115  0.001823988  0.004244066     0.134547018 -0.000060042 -0.015636377
     0.005089855  8.983909603  0.009299783    -0.000023617  0.111316834 -0.006479207
     2.453218688  1.228915705 21.104598744    -0.000027047 -0.000049040  0.047389037
  length of vectors
     7.432841551  8.983915858 21.282213322     0.135452574  0.111505239  0.047389070

VASP's OUTCAR for polymorph S1, relaxed in r2SCAN+rVV10
  FREE ENERGIE OF THE ION-ELECTRON SYSTEM (eV)
  ---------------------------------------------------
  free  energy   TOTEN  =      -786.63353703 eV
  energy  without entropy=     -786.63353703  energy(sigma->0) =     -786.63353703
  in kB      -3.49723    -3.24951    -3.82417    -0.04033     0.01429    -0.02576
  external pressure =       -3.52 kB  Pullay stress =        0.00 kB
 VOLUME and BASIS-vectors are now :
 -----------------------------------------------------------------------------
  energy-cutoff  :      600.00
  volume of cell :     1370.12
      direct lattice vectors                 reciprocal lattice vectors
     7.419994554  0.000384755  0.010752337     0.134793821 -0.000019586 -0.015755501
     0.002401248  8.969420127  0.009393714     0.000003506  0.111496639 -0.006409235
     2.407033944  1.183601859 20.591546402    -0.000070387 -0.000050854  0.048574769
  length of vectors
     7.420002354  8.969425367 20.765512490     0.135711497  0.111680700  0.048574847

VASP's OUTCAR for polymorph S2, relaxed in r2SCAN+D3(BJ)
  FREE ENERGIE OF THE ION-ELECTRON SYSTEM (eV)
  ---------------------------------------------------
  free  energy   TOTEN  =      -807.31369568 eV
  energy  without entropy=     -807.31369568  energy(sigma->0) =     -807.31369568
 Edisp (eV)   -4.48952
  in kB      -3.79908    -3.62506    -3.22193     0.07924     0.01268    -0.01771
  external pressure =       -3.55 kB  Pullay stress =        0.00 kB
 VOLUME and BASIS-vectors are now :
 -----------------------------------------------------------------------------
  energy-cutoff  :      600.00
  volume of cell :     1397.14
      direct lattice vectors                 reciprocal lattice vectors
     7.432562925 -0.001031659  0.007348878     0.134558752 -0.000057646 -0.015846250
     0.004577190  8.978894366  0.006203427     0.000022500  0.111377195 -0.007121167
     2.466403202  1.338264009 20.938643693    -0.000047233 -0.000032977  0.047766257
  length of vectors
     7.432566629  8.978897676 21.125834777     0.135488615  0.111604620  0.047766291

VASP's OUTCAR for polymorph S2, relaxed in r2SCAN+D4
  FREE ENERGIE OF THE ION-ELECTRON SYSTEM (eV)
  ---------------------------------------------------
  free  energy   TOTEN  =      -806.33755660 eV
  energy  without entropy=     -806.33755660  energy(sigma->0) =     -806.33755660
  Edisp (eV):   -3.48446
  in kB      -3.55543    -3.17460    -3.30899    -0.00492    -0.00554    -0.00160
  external pressure =       -3.35 kB  Pullay stress =        0.00 kB
 VOLUME and BASIS-vectors are now :
 -----------------------------------------------------------------------------
  energy-cutoff  :      600.00
  volume of cell :     1410.64
      direct lattice vectors                 reciprocal lattice vectors
     7.432393648  0.000230548  0.009688590     0.134566681 -0.000072548 -0.015742966
     0.006102448  8.983235844  0.010765117     0.000005817  0.111326980 -0.007111186
     2.473043520  1.349755135 21.132697117    -0.000061697 -0.000056677  0.047330877
  length of vectors
     7.432399967  8.983244367 21.319678013     0.135484456  0.111553868  0.047330951

VASP's OUTCAR for polymorph S2, relaxed in r2SCAN+rVV10
  FREE ENERGIE OF THE ION-ELECTRON SYSTEM (eV)
  ---------------------------------------------------
  free  energy   TOTEN  =      -786.63116894 eV
  energy  without entropy=     -786.63116894  energy(sigma->0) =     -786.63116894
  in kB      -3.51235    -3.34001    -3.49159     0.00679     0.02410     0.01174
  external pressure =       -3.45 kB  Pullay stress =        0.00 kB
 VOLUME and BASIS-vectors are now :
 -----------------------------------------------------------------------------
  energy-cutoff  :      600.00
  volume of cell :     1367.00
      direct lattice vectors                 reciprocal lattice vectors
     7.422823554  0.000064351 -0.000983221     0.134717500 -0.000085991 -0.016044084
     0.005739232  8.970563623  0.000111615    -0.000001918  0.111475806 -0.007183528
     2.445764280  1.322953832 20.529280270     0.000006452 -0.000000610  0.048710184
  length of vectors
     7.422823619  8.970565460 20.716740046     0.135669543  0.111707021  0.048710185

VASP's OUTCAR for polymorph S6, relaxed in r2SCAN+D3(BJ)
  FREE ENERGIE OF THE ION-ELECTRON SYSTEM (eV)
  ---------------------------------------------------
  free  energy   TOTEN  =      -807.27271013 eV
  energy  without entropy=     -807.27271013  energy(sigma->0) =     -807.27271013
 Edisp (eV)   -4.47622
  in kB      -3.41453    -3.01727    -2.89998     0.02330     0.02245    -0.00973
  external pressure =       -3.11 kB  Pullay stress =        0.00 kB
 VOLUME and BASIS-vectors are now :
 -----------------------------------------------------------------------------
  energy-cutoff  :      600.00
  volume of cell :     1405.93
      direct lattice vectors                 reciprocal lattice vectors
     7.429935630 -0.000048843 -0.009908889     0.134604684  0.000046686  0.010509452
    -0.003180779  8.977977225  0.000856625     0.000030848  0.111381520  0.022581618
    -1.644241848 -4.272998041 21.078372270     0.000063276 -0.000004505  0.047446016
  length of vectors
     7.429942237  8.977977829 21.569882268     0.135014339  0.113647585  0.047446059

VASP's OUTCAR for polymorph S6, relaxed in r2SCAN+D4
  FREE ENERGIE OF THE ION-ELECTRON SYSTEM (eV)
  ---------------------------------------------------
  free  energy   TOTEN  =      -806.30507360 eV
  energy  without entropy=     -806.30507360  energy(sigma->0) =     -806.30507360
  Edisp (eV):   -3.47988
  in kB      -3.34016    -3.01529    -3.11121     0.00519     0.01441    -0.01730
  external pressure =       -3.16 kB  Pullay stress =        0.00 kB
 VOLUME and BASIS-vectors are now :
 -----------------------------------------------------------------------------
  energy-cutoff  :      600.00
  volume of cell :     1419.15
      direct lattice vectors                 reciprocal lattice vectors
     7.429369195  0.000317382 -0.010032086     0.134614999  0.000046413  0.010420878
    -0.002737629  8.984768409 -0.004652706     0.000025564  0.111311109  0.022452867
    -1.644672031 -4.288977695 21.264674651     0.000063513  0.000024377  0.047036177
  length of vectors
     7.429375975  8.984770031 21.755152579     0.135017758  0.113553049  0.047036227

VASP's OUTCAR for polymorph S6, relaxed in r2SCAN+rVV10
  FREE ENERGIE OF THE ION-ELECTRON SYSTEM (eV)
  ---------------------------------------------------
  free  energy   TOTEN  =      -786.57176097 eV
  energy  without entropy=     -786.57176097  energy(sigma->0) =     -786.57176097
  in kB      -3.12981    -3.07253    -3.23252     0.00692    -0.02805    -0.04035
  external pressure =       -3.14 kB  Pullay stress =        0.00 kB
 VOLUME and BASIS-vectors are now :
 -----------------------------------------------------------------------------
  energy-cutoff  :      600.00
  volume of cell :     1373.17
      direct lattice vectors                 reciprocal lattice vectors
     7.419043847 -0.000293897 -0.002769124     0.134792182  0.000042847  0.010507851
    -0.002762317  8.972575483 -0.001152718     0.000013025  0.111453688  0.023068767
    -1.606818888 -4.269679202 20.629296446     0.000018094  0.000006234  0.048477450
  length of vectors
     7.419044370  8.972575982 21.127704544     0.135201143  0.113816048  0.048477454

VASP's OUTCAR for polymorph S3, relaxed in r2SCAN+D3(BJ)
  FREE ENERGIE OF THE ION-ELECTRON SYSTEM (eV)
  ---------------------------------------------------
  free  energy   TOTEN  =      -807.33344543 eV
  energy  without entropy=     -807.33344543  energy(sigma->0) =     -807.33344543
 Edisp (eV)   -4.49042
  in kB      -3.09879    -2.82330    -3.05464     0.05907     0.01946    -0.00830
  external pressure =       -2.99 kB  Pullay stress =        0.00 kB
 VOLUME and BASIS-vectors are now :
 -----------------------------------------------------------------------------
  energy-cutoff  :      600.00
  volume of cell :     1401.43
      direct lattice vectors                 reciprocal lattice vectors
     7.424584440 -0.000585279 -0.004693619     0.134692040  0.000030752  0.006905099
    -0.001482892  8.973846807 -0.011039065     0.000019914  0.111456588  0.017602545
    -1.077809118 -3.322491948 21.038724109     0.000030059  0.000058488  0.047542176
  length of vectors
     7.424585946  8.973853719 21.326709483     0.134868926  0.112838030  0.047542222

VASP's OUTCAR for polymorph S3, relaxed in r2SCAN+D4
  FREE ENERGIE OF THE ION-ELECTRON SYSTEM (eV)
  ---------------------------------------------------
  free  energy   TOTEN  =      -806.36068577 eV
  energy  without entropy=     -806.36068577  energy(sigma->0) =     -806.36068577
  Edisp (eV):   -3.49177
  in kB      -3.48200    -3.00924    -2.77106    -0.07301     0.04782    -0.01499
  external pressure =       -3.09 kB  Pullay stress =        0.00 kB
 VOLUME and BASIS-vectors are now :
 -----------------------------------------------------------------------------
  energy-cutoff  :      600.00
  volume of cell :     1412.78
      direct lattice vectors                 reciprocal lattice vectors
     7.428968213  0.001121545 -0.004219229     0.134612086  0.000003356  0.006853158
     0.000580632  8.984287230 -0.015804318    -0.000006841  0.111336306  0.017549150
    -1.077878018 -3.337523545 21.173684311     0.000026819  0.000083104  0.047242901
  length of vectors
     7.428969496  8.984301150 21.462194476     0.134786422  0.112710895  0.047242982

VASP's OUTCAR for polymorph S3, relaxed in r2SCAN+rVV10
  FREE ENERGIE OF THE ION-ELECTRON SYSTEM (eV)
  ---------------------------------------------------
  free  energy   TOTEN  =      -786.63859196 eV
  energy  without entropy=     -786.63859196  energy(sigma->0) =     -786.63859196
  in kB      -3.80908    -3.72771    -3.70427     0.01579    -0.02271     0.01303
  external pressure =       -3.75 kB  Pullay stress =        0.00 kB
 VOLUME and BASIS-vectors are now :
 -----------------------------------------------------------------------------
  energy-cutoff  :      600.00
  volume of cell :     1373.19
      direct lattice vectors                 reciprocal lattice vectors
     7.420718371 -0.000597350  0.003026968     0.134760658 -0.000006462 -0.006903021
    -0.000048765  8.973519036 -0.009352561     0.000016284  0.111420310 -0.017933636
     1.056328094  3.318494435 20.618511583    -0.000019777  0.000050541  0.048492985
  length of vectors
     7.420719013  8.973523910 20.910553657     0.134937344  0.112854336  0.048493015

VASP's OUTCAR for polymorph S5, relaxed in r2SCAN+D3(BJ)
  FREE ENERGIE OF THE ION-ELECTRON SYSTEM (eV)
  ---------------------------------------------------
  free  energy   TOTEN  =      -807.28594913 eV
  energy  without entropy=     -807.28594913  energy(sigma->0) =     -807.28594913
 Edisp (eV)   -4.47685
  in kB      -3.51226    -3.40423    -3.43419     0.00678    -0.04568     0.03351
  external pressure =       -3.45 kB  Pullay stress =        0.00 kB
 VOLUME and BASIS-vectors are now :
 -----------------------------------------------------------------------------
  energy-cutoff  :      600.00
  volume of cell :     1405.04
      direct lattice vectors                 reciprocal lattice vectors
     7.430408176  0.000198887  0.002578425     0.134583987 -0.000147227 -0.005402291
     0.010069858  8.976555645  0.006228546     0.000002022  0.111411307 -0.014420462
     0.848641725  2.726829602 21.067380490    -0.000016472 -0.000032921  0.047471671
  length of vectors
     7.430408626  8.976563454 21.260063809     0.134692450  0.112340683  0.047471685

VASP's OUTCAR for polymorph S5, relaxed in r2SCAN+D4
  FREE ENERGIE OF THE ION-ELECTRON SYSTEM (eV)
  ---------------------------------------------------
  free  energy   TOTEN  =      -806.31342860 eV
  energy  without entropy=     -806.31342860  energy(sigma->0) =     -806.31342860
  Edisp (eV):   -3.48278
  in kB      -3.38464    -3.24597    -3.50082     0.05570    -0.03268     0.03755
  external pressure =       -3.38 kB  Pullay stress =        0.00 kB
 VOLUME and BASIS-vectors are now :
 -----------------------------------------------------------------------------
  energy-cutoff  :      600.00
  volume of cell :     1415.28
      direct lattice vectors                 reciprocal lattice vectors
     7.429673960 -0.000580877  0.001317195     0.134596346 -0.000128546 -0.005343615
     0.009126430  8.982033326  0.013806288     0.000011262  0.111355511 -0.014414803
     0.844771473  2.745810833 21.212268578    -0.000008365 -0.000072469  0.047152244
  length of vectors
     7.429674100  8.982048573 21.405921008     0.134702439  0.112284623  0.047152300
